# The study of self-trapping for S1: Er3Al4O4F13

Its other runs
| Program | Run | Functional | Cutoff or basis | Atoms | k-mesh | Energy (eV) | Levels round the gap (eV) |
| --- | --- | --- | --- | --- | --- | --- | --- |
| VASP | supercell | pbesol | 420 eV | 96 | one point | −660.56913 | 1.726 1.771 7.739 8.035 |
| VASP | supercell | r2scan+rvv10 | 420 eV | 96 | one point | −1132.60480 | 1.381 1.429 8.097 8.243 |
| VASP | supercell distorted for a carrier | pbesol | 420 eV | 96 | one point | −659.78759 | 1.838 1.897 6.405 7.186 |
| VASP | supercell distorted for a carrier | pbesol | 420 eV | 96 | one point | −658.98157 | 1.826 1.940 5.498 7.553 |
| VASP | supercell distorted for a carrier | pbesol | 420 eV | 96 | one point | −659.83544 | 1.750 1.882 7.148 7.809 |
| VASP | supercell distorted for a carrier | pbesol | 420 eV | 96 | one point | −658.96118 | 1.827 1.943 5.478 7.528 |
| VASP | supercell distorted for a carrier | r2scan+rvv10 | 420 eV | 96 | one point | −1130.93506 | 1.480 1.629 5.662 7.776 |
| VASP | supercell distorted for a carrier | r2scan+rvv10 | 420 eV | 96 | one point | −1131.76696 | 1.502 1.556 6.450 7.323 |
| VASP | supercell | pbesol | 420 eV | 96 | one point | −660.56620 | 1.727 1.773 7.738 8.022 |
| VASP | supercell | pbesol | 420 eV | 96 | one point | −660.56808 | 1.731 1.776 7.739 8.028 |
| VASP | supercell distorted for a carrier | pbesol | 420 eV | 96 | one point | −660.17790 | 1.813 1.882 7.146 7.281 |
| VASP | supercell distorted for a carrier | pbesol | 420 eV | 96 | one point | −659.80849 | 1.827 1.891 6.695 7.247 |
| VASP | supercell distorted for a carrier | r2scan+rvv10 | 420 eV | 96 | one point | −1131.76125 | 1.496 1.562 6.754 7.336 |

Further known sources of error: an incomplete relaxation.
